# Phonons of F3-1 in DFT: KRbAgSn3F9

Calculated with VASP (r²SCAN+rVV10) and phonopy.

## The displacements

| Run | Atom | Displacement (Å) | Energy above the undisplaced cell (meV) | Restoring force over displacement (eV/Å²) | Electronic steps |
| --- | --- | --- | --- | --- | --- |
| 1 | F 1 | 0.0096 −0.0037 −0.0171 | 4.43 | 8.714 | 26 |
| 2 | F 1 | 0.0157 0.0124 −0.0002 | 3.91 | 7.618 | 25 |
| 3 | F 1 | 0.0113 −0.0083 0.0143 | 2.91 | 3.368 | 23 |
| 4 | F 4 | 0.0096 −0.0037 −0.0171 | 3.99 | 5.425 | 32 |
| 5 | F 4 | 0.0157 0.0124 −0.0002 | 3.39 | 2.599 | 21 |
| 6 | F 4 | 0.0113 −0.0083 0.0143 | 4.16 | 6.672 | 40 |
| 7 | F 7 | 0.0096 −0.0037 −0.0171 | 3.68 | 5.046 | 24 |
| 8 | F 7 | 0.0157 0.0124 −0.0002 | 3.74 | 4.335 | 21 |
| 9 | F 7 | 0.0113 −0.0083 0.0143 | 4.64 | 9.320 | 23 |
| 10 | F 10 | 0.0096 −0.0037 −0.0171 | 4.24 | 6.709 | 21 |
| 11 | F 10 | 0.0157 0.0124 −0.0002 | 4.31 | 9.204 | 23 |
| 12 | F 10 | 0.0113 −0.0083 0.0143 | 3.67 | 3.097 | 26 |
| 13 | F 13 | 0.0096 −0.0037 −0.0171 | 4.01 | 4.697 | 33 |
| 14 | F 13 | 0.0157 0.0124 −0.0002 | 3.63 | 4.716 | 36 |
| 15 | F 13 | 0.0113 −0.0083 0.0143 | 3.90 | 7.434 | 24 |
| 16 | F 22 | 0.0096 −0.0037 −0.0171 | 3.60 | 3.747 | 29 |
| 17 | F 22 | 0.0157 0.0124 −0.0002 | 3.89 | 5.903 | 24 |
| 18 | F 22 | 0.0113 −0.0083 0.0143 | 3.75 | 5.556 | 24 |
| 19 | F 28 | 0.0096 −0.0037 −0.0171 | 3.16 | 1.950 | 23 |
| 20 | F 28 | 0.0157 0.0124 −0.0002 | 4.51 | 9.684 | 26 |
| 21 | F 28 | 0.0113 −0.0083 0.0143 | 3.07 | 3.623 | 22 |
| 22 | F 40 | 0.0096 −0.0037 −0.0171 | 4.24 | 8.912 | 27 |
| 23 | F 40 | 0.0157 0.0124 −0.0002 | 4.03 | 4.146 | 23 |
| 24 | F 40 | 0.0113 −0.0083 0.0143 | 3.79 | 4.394 | 21 |
| 25 | F 43 | 0.0096 −0.0037 −0.0171 | 3.51 | 3.044 | 25 |
| 26 | F 43 | 0.0157 0.0124 −0.0002 | 3.36 | 2.298 | 40 |
| 27 | F 43 | 0.0113 −0.0083 0.0143 | 4.84 | 9.867 | 25 |
| 28 | K 55 | 0.0096 −0.0037 −0.0171 | 3.37 | 2.734 | 27 |
| 29 | K 55 | 0.0157 0.0124 −0.0002 | 3.25 | 2.121 | 22 |
| 30 | K 55 | 0.0113 −0.0083 0.0143 | 3.45 | 3.181 | 23 |
| 31 | Rb 61 | 0.0096 −0.0037 −0.0171 | 3.25 | 2.609 | 32 |
| 32 | Rb 61 | 0.0157 0.0124 −0.0002 | 3.43 | 3.214 | 21 |
| 33 | Rb 61 | 0.0113 −0.0083 0.0143 | 3.32 | 1.844 | 21 |
| 34 | Ag 67 | 0.0096 −0.0037 −0.0171 | 4.04 | 4.604 | 21 |
| 35 | Ag 67 | 0.0157 0.0124 −0.0002 | 3.45 | 3.655 | 23 |
| 36 | Ag 67 | 0.0113 −0.0083 0.0143 | 3.35 | 2.666 | 20 |
| 37 | Sn 73 | 0.0096 −0.0037 −0.0171 | 5.41 | 15.426 | 22 |
| 38 | Sn 73 | 0.0157 0.0124 −0.0002 | 6.00 | 16.307 | 21 |
| 39 | Sn 73 | 0.0113 −0.0083 0.0143 | 6.64 | 16.907 | 5 |
| 40 | Sn 76 | 0.0096 −0.0037 −0.0171 | 4.85 | 13.295 | 22 |
| 41 | Sn 76 | 0.0157 0.0124 −0.0002 | 6.80 | 18.995 | 23 |
| 42 | Sn 76 | 0.0113 −0.0083 0.0143 | 5.88 | 14.031 | 40 |
| 43 | Sn 79 | 0.0096 −0.0037 −0.0171 | 6.93 | 21.432 | 23 |
| 44 | Sn 79 | 0.0157 0.0124 −0.0002 | 5.86 | 12.213 | 22 |
| 45 | Sn 79 | 0.0113 −0.0083 0.0143 | 6.78 | 14.953 | 23 |
| 46 | F 1 | −0.0096 0.0037 0.0171 | 4.45 | 8.000 | 23 |
| 47 | F 1 | −0.0157 −0.0124 0.0002 | 4.73 | 7.085 | 23 |
| 48 | F 1 | −0.0113 0.0083 −0.0143 | 4.04 | 3.298 | 22 |
| 49 | F 4 | −0.0096 0.0037 0.0171 | 3.77 | 5.320 | 22 |
| 50 | F 4 | −0.0157 −0.0124 0.0002 | 3.26 | 2.623 | 27 |
| 51 | F 4 | −0.0113 0.0083 −0.0143 | 4.06 | 6.387 | 40 |
| 52 | F 7 | −0.0096 0.0037 0.0171 | 4.01 | 5.128 | 20 |
| 53 | F 7 | −0.0157 −0.0124 0.0002 | 3.59 | 4.262 | 25 |
| 54 | F 7 | −0.0113 0.0083 −0.0143 | 4.82 | 9.757 | 21 |
| 55 | F 10 | −0.0096 0.0037 0.0171 | 4.10 | 6.930 | 28 |
| 56 | F 10 | −0.0157 −0.0124 0.0002 | 5.15 | 9.970 | 24 |
| 57 | F 10 | −0.0113 0.0083 −0.0143 | 3.18 | 3.057 | 5 |
| 58 | F 13 | −0.0096 0.0037 0.0171 | 3.47 | 4.578 | 22 |
| 59 | F 13 | −0.0157 −0.0124 0.0002 | 3.88 | 4.706 | 22 |
| 60 | F 13 | −0.0113 0.0083 −0.0143 | 4.76 | 7.649 | 20 |
| 61 | F 22 | −0.0096 0.0037 0.0171 | 3.50 | 3.638 | 21 |
| 62 | F 22 | −0.0157 −0.0124 0.0002 | 4.14 | 6.183 | 24 |
| 63 | F 22 | −0.0113 0.0083 −0.0143 | 4.17 | 5.910 | 24 |
| 64 | F 28 | −0.0096 0.0037 0.0171 | 3.31 | 1.986 | 20 |
| 65 | F 28 | −0.0157 −0.0124 0.0002 | 5.18 | 10.667 | 22 |
| 66 | F 28 | −0.0113 0.0083 −0.0143 | 4.01 | 3.654 | 23 |
| 67 | F 40 | −0.0096 0.0037 0.0171 | 5.13 | 9.797 | 23 |
| 68 | F 40 | −0.0157 −0.0124 0.0002 | 3.26 | 4.220 | 22 |
| 69 | F 40 | −0.0113 0.0083 −0.0143 | 3.57 | 4.399 | 35 |
| 70 | F 43 | −0.0096 0.0037 0.0171 | 3.36 | 3.089 | 34 |
| 71 | F 43 | −0.0157 −0.0124 0.0002 | 3.16 | 2.259 | 40 |
| 72 | F 43 | −0.0113 0.0083 −0.0143 | 4.59 | 9.170 | 37 |
| 73 | K 55 | −0.0096 0.0037 0.0171 | 3.34 | 2.723 | 25 |
| 74 | K 55 | −0.0157 −0.0124 0.0002 | 3.26 | 2.131 | 24 |
| 75 | K 55 | −0.0113 0.0083 −0.0143 | 3.38 | 3.182 | 23 |
| 76 | Rb 61 | −0.0096 0.0037 0.0171 | 3.42 | 2.639 | 23 |
| 77 | Rb 61 | −0.0157 −0.0124 0.0002 | 3.48 | 3.158 | 21 |
| 78 | Rb 61 | −0.0113 0.0083 −0.0143 | 3.07 | 1.801 | 23 |
| 79 | Ag 67 | −0.0096 0.0037 0.0171 | 3.37 | 4.331 | 24 |
| 80 | Ag 67 | −0.0157 −0.0124 0.0002 | 3.60 | 3.407 | 23 |
| 81 | Ag 67 | −0.0113 0.0083 −0.0143 | 3.34 | 2.642 | 21 |
| 82 | Sn 73 | −0.0096 0.0037 0.0171 | 6.58 | 16.320 | 39 |
| 83 | Sn 73 | −0.0157 −0.0124 0.0002 | 6.28 | 17.134 | 23 |
| 84 | Sn 73 | −0.0113 0.0083 −0.0143 | 5.88 | 17.524 | 21 |
| 85 | Sn 76 | −0.0096 0.0037 0.0171 | 5.96 | 13.372 | 25 |
| 86 | Sn 76 | −0.0157 −0.0124 0.0002 | 6.20 | 17.733 | 21 |
| 87 | Sn 76 | −0.0113 0.0083 −0.0143 | 5.32 | 13.988 | 40 |
| 88 | Sn 79 | −0.0096 0.0037 0.0171 | 7.18 | 21.586 | 22 |
| 89 | Sn 79 | −0.0157 −0.0124 0.0002 | 4.72 | 12.798 | 27 |
| 90 | Sn 79 | −0.0113 0.0083 −0.0143 | 4.91 | 15.545 | 30 |

## The run that the report quotes

```
DAV:  16    -0.107175761681E+04   -0.42975E-04   -0.21078E-04  1336   0.534E-02    0.336E-01
DAV:  17    -0.107175761531E+04    0.14972E-05   -0.13877E-04  1192   0.495E-02    0.282E-01
DAV:  18    -0.107175757737E+04    0.37940E-04   -0.98151E-05  1192   0.508E-02    0.102E-01
DAV:  19    -0.107175757037E+04    0.70003E-05   -0.58977E-05  1048   0.399E-02    0.185E-02
DAV:  20    -0.107175757392E+04   -0.35451E-05   -0.39647E-05   952   0.353E-02    0.166E-02
DAV:  21    -0.107175758036E+04   -0.64476E-05   -0.31489E-05   976   0.226E-02    0.145E-02
DAV:  22    -0.107175757941E+04    0.95542E-06   -0.20158E-05   920   0.290E-02
   1 F= -.10717576E+04 E0= -.10717576E+04  d E =-.236690E-19
```

```
  FREE ENERGIE OF THE ION-ELECTRON SYSTEM (eV)
  ---------------------------------------------------
  free  energy   TOTEN  =     -1071.75757941 eV

  energy  without entropy=    -1071.75757941  energy(sigma->0) =    -1071.75757941
 POSITION                                       TOTAL-FORCE (eV/Angst)
 -----------------------------------------------------------------------------------
     11.36708     -0.46574     -4.41923        -0.110176     -0.044409      0.152028
     13.39026      1.54132      5.09869         0.027961     -0.002715      0.015515
      3.95012     -0.38390     -4.34953         0.027046     -0.003699      0.016191
     13.17381      3.06272     -1.60224        -0.005583      0.001311      0.000671
     11.20800     -4.38585     -1.57486        -0.005447      0.003996      0.002356
      5.75685      3.14456     -1.53254        -0.005889      0.002180      0.002145
     10.58762      3.28736     -3.78366         0.008449     -0.019015     -0.006310
      8.62182     -4.16121     -3.75628         0.005622     -0.011916     -0.003809
     10.64500     -2.15415      5.76164         0.004606     -0.011530     -0.004995
      8.13345      2.88665     -2.75014         0.003095      0.030520     -0.003496
     15.55041      2.80480     -2.81984        -0.001264      0.028629     -0.001258
      8.19083     -2.55487      6.79516         0.000154      0.030563      0.000035
      7.96132      2.25290      0.01778         0.007240     -0.001006      0.014235
     15.37828      2.17106     -0.05192         0.008030     -0.003103      0.016154
     13.41247     -5.27751     -0.02454         0.009654      0.000446      0.018889
     18.30076      0.13837      4.14044        -0.026629      0.001447     -0.015455
      8.86061     -1.78684     -5.30779        -0.023203      0.005272     -0.013153
     10.88380      0.22021      4.21013        -0.028854      0.001382     -0.009357
     16.49402     -3.39009      1.32345         0.005191     -0.001584     -0.001964
     11.04287      4.14032      1.36577         0.007351     -0.001383     -0.004116
      9.07707     -3.30825      1.39315         0.008690     -0.007690     -0.004152
     13.66933      1.19290     -4.28639         0.036786      0.060927      0.101704
      6.30975     -4.16678      5.32861         0.008132     -0.001215      0.006861
      6.25237      1.27474     -4.21669         0.008908     -0.001231      0.006944
     14.06005      2.30934     -7.00425         0.007819     -0.012313     -0.005131
      6.70047     -3.05033      2.61074        -0.004092     -0.035240      0.003787
     14.11742     -3.13217      2.54104         0.000213     -0.029834      0.000988
     10.66615     -0.22261     -7.16405         0.004230     -0.009721      0.011038
     12.68933      1.78445      2.35387         0.029549     -0.005296      0.009503
     10.72352     -5.66412      2.38124         0.023239     -0.008137      0.008709
     15.99851     -1.52026      4.00760        -0.006390     -0.000586     -0.007746
     15.94113      3.92125     -5.53770        -0.007292      0.003225     -0.003356
      8.58155     -1.43842      4.07729        -0.006441      0.000648     -0.000665
     11.60588      1.90863     -5.97073        -0.075914      0.108663      0.022361
     13.62906      3.91568      3.54719        -0.004363      0.012821      0.005153
     11.66325     -3.53289      3.57457        -0.004095      0.011980      0.005149
     11.52735      5.41859     -2.59034        -0.024644      0.006202     -0.010091
      9.56154     -2.02998     -2.56296        -0.019574      0.010258     -0.009514
     11.58473     -0.02292      6.95496        -0.022934      0.008491     -0.008898
     11.95896      0.97865     -0.18704         0.000933     -0.027883     -0.027914
     19.37592      0.89680     -0.25674        -0.003096     -0.027166     -0.018938
      4.54200      1.06049     -0.11734        -0.004040     -0.027451     -0.020806
      9.83362      0.69632     -2.13283        -0.004887      0.001696     -0.005469
     17.25058      0.61448     -2.20253        -0.010599      0.003282      0.001753
      9.89100     -4.74519      7.41246        -0.007957      0.002475     -0.000530
     17.70888     -1.30601     -0.09175         0.002642      0.027459      0.018784
      2.87496     -1.14233      0.04765         0.004124      0.027143      0.016458
     10.29192     -1.22417     -0.02205         0.008732      0.025407      0.008181
     12.35988      4.49966     -7.62156         0.006497     -0.001852      0.001440
      5.00030     -0.86001      1.99344         0.006878     -0.003138     -0.000814
     12.41726     -0.94185      1.92374         0.012295     -0.006416     -0.000776
      8.83840      5.03199     -0.18455        -0.009960      0.001658     -0.022712
      6.87259     -2.41658     -0.15718        -0.012457     -0.002180     -0.025716
     14.28955     -2.49843     -0.22687        -0.010807      0.001485     -0.022797
     10.51590      3.07976     -1.12486        -0.003183      0.002585      0.005009
      8.55009     -4.36881     -1.09748        -0.000653      0.001080      0.002802
     10.57328     -2.36176      8.42044        -0.000262      0.000757      0.000432
     11.67760      2.11623     -8.62954         0.008108     -0.009636      0.004022
     13.70078      4.12329      0.88838         0.000772      0.000415     -0.000317
     11.73497     -3.32528      0.91576         0.000435     -0.001030      0.000722
      9.08394      1.25002     -5.02005        -0.016994      0.008939     -0.006735
     16.50090      1.16818     -5.08975        -0.001652      0.001734     -0.009764
      9.14131     -4.19149      4.52525        -0.000488      0.004951     -0.005772
     13.10956      3.94597     -4.73434         0.004289      0.005175      0.002546
      5.74998     -1.41371      4.88065         0.001628     -0.009208      0.001985
     13.16694     -1.49555      4.81095        -0.000771     -0.003054      0.005158
      6.33230     -1.01642     -2.06229        -0.005098      0.013251      0.014314
     13.74926     -1.09826     -2.13199        -0.001943      0.010386      0.014913
     15.77244      0.90880      7.38593        -0.005668      0.012515      0.014735
      6.47844     -1.15432     -7.59503         0.006036     -0.014469     -0.013960
      8.50162      0.85273      1.92289        -0.030103      0.026768      0.041071
     15.91858      0.77089      1.85320         0.005892     -0.013642     -0.011791
      3.65899     -0.75878     -1.81020         0.009477      0.001479     -0.028055
     11.07595     -0.84062     -1.87990        -0.002926     -0.002695      0.005087
     18.49291     -0.92247     -1.94960         0.013323     -0.003731     -0.032921
     14.44202      1.50386     -1.74787         0.005568     -0.025136     -0.018116
     12.47621     -5.94471     -1.72049         0.003291     -0.030357     -0.032424
      7.02506      1.58570     -1.67817         0.000726     -0.027332     -0.022215
     12.65847      0.25256     -5.78748         0.192799     -0.164154     -0.363944
     14.69129      2.25589      3.71331        -0.045593      0.005879     -0.031855
      5.25115      0.33067     -5.73491        -0.042293      0.002778     -0.033402
     16.99973     -0.57620      5.52582         0.039362      0.002472      0.033579
      7.55959     -2.50141     -3.92241         0.039053     -0.007249      0.028760
      9.58277     -0.49436      5.59551         0.040569     -0.001763      0.024253
     15.22582     -1.83123      1.46908        -0.001951      0.026782      0.031566
      9.77467      5.69918      1.51140        -0.009723      0.022306      0.039736
      7.80886     -1.74939      1.53878         0.001810      0.039971      0.033077
      3.75797      0.67694      1.74051        -0.010338      0.007914      0.032347
     11.17493      0.59510      1.67081        -0.022464      0.001420      0.036434
     18.59189      0.51326      1.60111        -0.008512      0.002040      0.031627
 -----------------------------------------------------------------------------------
    total drift:                               -0.003006     -0.003903      0.001021
```

## Frequencies at the wave vectors that the supercell holds, in THz

(0.333, −0.333, 0.333): 0.91 0.97 1.02 1.16 1.28 1.30 1.44 1.47 1.60 1.74 1.81 1.92 1.98 2.06 2.08 2.15 2.19 2.34 2.41 2.55 2.58 2.67 2.78 2.83 2.90 2.95 3.03 3.09 3.21 3.28 3.38 3.44 3.48 3.52 3.64 3.75 3.80 3.90 3.97 4.03 4.10 4.18 4.23 4.31 4.35 4.49 4.56 4.66 4.73 4.95 5.15 5.25 5.29 5.48 5.58 5.80 5.92 6.24 6.29 6.52 6.68 6.88 7.02 7.08 7.13 7.29 7.38 7.60 7.82 7.87 7.95 8.15 11.69 11.75 12.14 12.32 12.66 12.69 13.03 13.17 13.21 13.32 13.74 14.15 14.52 14.58 15.18 15.47 16.13 16.28

Further known sources of error: the phonons' missing dipole–dipole term.
